# Charges and bonding: Na5SbO, polymorph S4

Calculated with VASP (r²SCAN+rVV10, r²SCAN and HSE06).

The nominal charges in Na5SbO are Na +1, Sb -3 and O -2.

Charges and bonding of Na5SbO in polymorph S4
Structure: S4 (P1), 28 atoms
Method: Bader basins of the density in r²SCAN with rVV10, by critic2

Bader charges (e) and basin volumes (Å³), as each element's mean (± is the change with lighter settings and to HSE06, and at least 0.01)
Na: +0.78 ± 0.01, nominal charge +1, volume 10.7, sites from +0.78 to +0.79
Sb: -2.28 ± 0.04, nominal charge -3, volume 72.3
O: -1.63 ± 0.01, nominal charge -2, volume 23.1
Nominal charges are assumed with the formula, for every polymorph alike, and need not be this structure's oxidation states

Hirshfeld charges (e), as each element's mean
Na +0.19, Sb -0.35, O -0.60

Least density on the line between neighbours (e/Å³), as a mean, with their mean distance and the ELF there
Na–O: 0.16 at 2.33 Å, ELF 0.04
Na–Sb: 0.07 at 3.32 Å, ELF 0.05
Na–Na: 0.04 at 3.05 Å, ELF 0.04

Range of the smooth density's electrostatic energy at the nuclei, among each element's sites (eV; not core levels: no exchange, correlation or one-centre terms)
Na 1.02, Sb 0.07, O 0.05

Wall time and hardware
Rough PBE steps, only to start the orbitals (for the charges), in VASP at 600 eV, 28 atoms of S4 (P1), 20 k-points, 138 bands: 310 s on 16 CPU cores (Intel(R) Xeon(R) Processor)
r²SCAN+rVV10, self-consistent (for the charges), in VASP at 600 eV, 28 atoms of S4 (P1), 20 k-points, 138 bands: 322 s on 16 CPU cores (Intel(R) Xeon(R) Processor)
r²SCAN+rVV10, ELF of converged orbitals (for the charges), in VASP at 600 eV, 28 atoms of S4 (P1), 20 k-points, 140 bands: 7 s on 16 CPU cores (Intel(R) Xeon(R) Processor)
Rough PBE steps, only to start the orbitals (for the charges' error bars), in VASP at 500 eV, 28 atoms of S4 (P1), 4 k-points, 150 bands: 34 s on 60 CPU cores (Intel(R) Xeon(R) Processor)
r²SCAN, self-consistent (for the charges' error bars), in VASP at 500 eV, 28 atoms of S4 (P1), 4 k-points, 150 bands: 49 s on 60 CPU cores (Intel(R) Xeon(R) Processor)
HSE06, self-consistent from converged r²SCAN orbitals (for the charges' error bars), in VASP at 500 eV, 28 atoms of S4 (P1), 4 k-points, 135 bands: 260 s on 60 CPU cores (Intel(R) Xeon(R) Processor)
Bader basins in critic2, 28 atoms of S4 (P1), grid 100×108×270: 6.4 s with 16 CPU threads (Intel(R) Xeon(R) Processor)
Hirshfeld charges in critic2, 28 atoms of S4 (P1), grid 100×108×270: 23.5 s with 16 CPU threads (Intel(R) Xeon(R) Processor)
